# Excerpts of the DFT runs: Mg5Zn4O2F14

Calculated with VASP (r²SCAN+rVV10).

The nominal charges in Mg5Zn4O2F14 are Mg +2, Zn +2, O -2 and F -1.

VASP, the last line of OSZICAR for every state that had DFT:
polymorph F1, state F1-1, 25 atoms: 1 F= -.18493869E+03 E0= -.18493869E+03  d E =-.300252E-11
    E0 / atoms = -184.93869 / 25 = -7.39755 eV
polymorph F2, state F2-1, 25 atoms: 1 F= -.18486523E+03 E0= -.18486523E+03  d E =-.279984E-33
    E0 / atoms = -184.86523 / 25 = -7.39461 eV
polymorph F3, state F3-1, 50 atoms: 1 F= -.36970425E+03 E0= -.36970425E+03  d E =-.259302E-20
    E0 / atoms = -369.70425 / 50 = -7.39409 eV
polymorph F1, state F1-21, 50 atoms: 1 F= -.36962908E+03 E0= -.36962908E+03  d E =-.242129E-14
    E0 / atoms = -369.62908 / 50 = -7.39258 eV
polymorph F2, state F2-21, 50 atoms: 1 F= -.36953332E+03 E0= -.36953332E+03  d E =-.555478E-16
    E0 / atoms = -369.53332 / 50 = -7.39067 eV
polymorph F3, state F3-11, 50 atoms: 1 F= -.36950802E+03 E0= -.36950802E+03  d E =-.581568E-25
    E0 / atoms = -369.50802 / 50 = -7.39016 eV
polymorph S87, state S87, 50 atoms: 1 F= -.36949737E+03 E0= -.36949737E+03  d E =-.973156E-17
    E0 / atoms = -369.49737 / 50 = -7.38995 eV
polymorph S100, state S100, 50 atoms: 1 F= -.36948863E+03 E0= -.36948863E+03  d E =-.233504E-12
    E0 / atoms = -369.48863 / 50 = -7.38977 eV
polymorph F1, state F1-133, 50 atoms: 1 F= -.36943951E+03 E0= -.36943951E+03  d E =-.189097E-30
    E0 / atoms = -369.43951 / 50 = -7.38879 eV
polymorph F3, state F3-34, 50 atoms: 1 F= -.36943027E+03 E0= -.36943027E+03  d E =-.944185E-33
    E0 / atoms = -369.43027 / 50 = -7.38861 eV
polymorph F2, state F2-140, 50 atoms: 1 F= -.36931028E+03 E0= -.36931028E+03  d E =-.397376E-15
    E0 / atoms = -369.31028 / 50 = -7.38621 eV
polymorph F3, state F3-148, 50 atoms: 1 F= -.36928078E+03 E0= -.36928078E+03  d E =-.270211E-15
    E0 / atoms = -369.28078 / 50 = -7.38562 eV
polymorph S275, state S275, 50 atoms: 1 F= -.36925095E+03 E0= -.36925095E+03  d E =-.759781E-13
    E0 / atoms = -369.25095 / 50 = -7.38502 eV
polymorph F1, state F1-235, 50 atoms: 1 F= -.36922080E+03 E0= -.36922080E+03  d E =-.883245E-30
    E0 / atoms = -369.22080 / 50 = -7.38442 eV
polymorph F2, state F2-217, 50 atoms: 1 F= -.36915979E+03 E0= -.36915979E+03  d E =-.299469E-25
    E0 / atoms = -369.15979 / 50 = -7.38320 eV
polymorph S674, state S674, 25 atoms: 1 F= -.18405494E+03 E0= -.18405494E+03  d E =-.696877E-18
    E0 / atoms = -184.05494 / 25 = -7.36220 eV
polymorph F1, state F1-SQS, 50 atoms: 1 F= -.36696989E+03 E0= -.36696989E+03  d E =-.732673E-13
    E0 / atoms = -366.96989 / 50 = -7.33940 eV
The same for the competing phases that are in no reaction up to 1200 K:
F2Zn (a lone molecule), 3 atoms: 1 F= -.19083836E+02 E0= -.19083836E+02  d E =-.485511E-26
    E0 / atoms = -19.08384 / 3 = -6.36128 eV

VASP's OSZICAR for state F1-1:
       N       E                     dE             d eps       ncg     rms          rms(c)
DAV:   1    -0.184997094242E+03   -0.18500E+03   -0.30445E+00 13848   0.193E+01    0.162E+00
DAV:   2    -0.184946158823E+03    0.50935E-01   -0.24459E-01 16368   0.772E+00    0.762E-01
DAV:   3    -0.184940464800E+03    0.56940E-02   -0.70206E-02 15152   0.438E+00    0.410E-01
DAV:   4    -0.184939785750E+03    0.67905E-03   -0.11171E-02 14616   0.190E+00    0.206E-01
DAV:   5    -0.184938659431E+03    0.11263E-02   -0.18424E-03 15144   0.178E+00    0.278E-02
DAV:   6    -0.184938710832E+03   -0.51401E-04   -0.70657E-04 15032   0.419E-01    0.203E-02
DAV:   7    -0.184938719908E+03   -0.90756E-05   -0.85134E-05 13784   0.256E-01    0.113E-02
DAV:   8    -0.184938708594E+03    0.11313E-04   -0.84562E-06  7568   0.204E-01    0.439E-03
DAV:   9    -0.184938695763E+03    0.12831E-04   -0.57339E-06  7616   0.164E-01    0.394E-03
DAV:  10    -0.184938692645E+03    0.31181E-05   -0.59165E-06  7352   0.156E-01
   1 F= -.18493869E+03 E0= -.18493869E+03  d E =-.300252E-11

VASP's OUTCAR for state F1-1, positions and forces, with the atoms in the order O O F F F F F F F F F F F F F F Mg Mg Mg Mg Mg Zn Zn Zn Zn:
 POSITION                                       TOTAL-FORCE (eV/Angst)
 -----------------------------------------------------------------------------------
      9.93417     -0.00000      4.36335        -0.020138     -0.000000      0.004128
      8.14498      1.54550      2.02684         0.025032     -0.000000      0.004912
     11.06799      1.54550      2.22006        -0.017914     -0.000000      0.005005
      7.05631     -0.00000      4.56242         0.015889     -0.000000      0.006127
      4.85219      1.54550      4.42339         0.029332      0.000000     -0.003202
      0.39355      1.54550      4.37460         0.008841      0.000000     -0.004780
     18.01168      0.00000      2.48373        -0.013240     -0.000000      0.004952
     15.19129      0.00000      4.37615        -0.008699      0.000000     -0.003804
      5.52572     -0.00000      2.12812         0.010725      0.000000     -0.001175
      2.65133     -0.00000      0.17407         0.016159     -0.000000     -0.000012
     17.48975      1.54550      0.15018         0.000963     -0.000000      0.003063
     12.63832      1.54550      4.41116        -0.019060      0.000000     -0.010341
     13.48984      0.00000      2.49486        -0.020369     -0.000000      0.010276
      3.20806      1.54550      2.49580         0.007184     -0.000000      0.008128
      0.93049     -0.00000      2.04937        -0.005081      0.000000     -0.003037
     15.77169      1.54550      2.02777        -0.013043      0.000000      0.000240
      1.79814      1.54550      1.11287        -0.010159      0.000000     -0.000215
     16.62029     -0.00000      1.08626         0.007054     -0.000000      0.001607
      4.04723     -0.00000      3.45783        -0.016108     -0.000000      0.000108
     18.87414      1.54550      3.41901         0.001922     -0.000000      0.001330
     14.37151      1.54550      3.39351         0.014646     -0.000000      0.007137
      6.37958      1.54550      1.09859        -0.021670     -0.000000      0.002152
      9.67957      1.54550      0.81754         0.019461      0.000000     -0.003539
     11.69233     -0.00000      3.45961         0.006674      0.000000     -0.018780
      8.42089     -0.00000      3.13240         0.001599      0.000000     -0.010280
 -----------------------------------------------------------------------------------
    total drift:                                0.012177      0.000341      0.002148
